# A search for hops corrected by DFT for F1-1: CsAl3HgH12

Its self-consistent runs
| Program | Functional | Cutoff (eV) | Cell | Å³/atom | k-points | Energy (eV) | Pressure (GPa) | Largest force (eV/Å) |
| --- | --- | --- | --- | --- | --- | --- | --- | --- |
| VASP | r2scan+rvv10 | 600 | Cs4Hg3Al12H48 | 12.561 | 1 | −503.06869 | −0.193 | 0.7756 |
| VASP | r2scan+rvv10 | 600 | Cs4Hg3Al12H48 | 12.561 | 1 | −502.88108 | −0.575 | 3.0124 |
| VASP | r2scan+rvv10 | 600 | Cs4Hg3Al12H48 | 12.561 | 1 | −503.12129 | −0.511 | 0.5621 |
| VASP | r2scan+rvv10 | 600 | Cs4Hg3Al12H48 | 12.561 | 1 | −503.10846 | −0.319 | 0.3876 |
| VASP | r2scan+rvv10 | 600 | Cs4Hg3Al12H48 | 12.561 | 1 | −503.10515 | −0.328 | 0.5100 |
| VASP | r2scan+rvv10 | 600 | Cs4Hg3Al12H48 | 12.561 | 1 | −503.12718 | −0.416 | 0.9057 |
| VASP | r2scan+rvv10 | 600 | Cs4Hg3Al12H48 | 12.561 | 1 | −503.13895 | −0.391 | 0.4459 |
| VASP | r2scan+rvv10 | 600 | Cs4Hg3Al12H48 | 12.561 | 1 | −503.13561 | −0.412 | 0.2335 |
| VASP | r2scan+rvv10 | 600 | Cs4Hg3Al12H48 | 12.561 | 1 | −502.77941 | −0.193 | 1.6251 |
| VASP | r2scan+rvv10 | 600 | Cs4Hg3Al12H48 | 12.561 | 1 | −502.73347 | −0.373 | 2.3658 |
| VASP | r2scan+rvv10 | 600 | Cs4Hg3Al12H48 | 12.561 | 1 | −502.83411 | −0.334 | 1.1719 |
| VASP | r2scan+rvv10 | 600 | Cs4Hg3Al12H48 | 12.561 | 1 | −502.86048 | −0.118 | 0.4325 |
| VASP | r2scan+rvv10 | 600 | Cs4Hg3Al12H48 | 12.561 | 1 | −502.82747 | −0.244 | 1.4218 |
| VASP | r2scan+rvv10 | 600 | Cs4Hg3Al12H48 | 12.561 | 1 | −502.86393 | −0.083 | 0.5273 |
| VASP | r2scan+rvv10 | 600 | Cs4Hg3Al12H48 | 12.561 | 1 | −502.87584 | −0.203 | 0.3133 |
| VASP | r2scan+rvv10 | 600 | Cs4Hg3Al12H48 | 12.561 | 1 | −502.85788 | −0.256 | 0.4018 |
| VASP | r2scan+rvv10 | 600 | Cs4Hg3Al12H48 | 12.561 | 1 | −502.87337 | −0.214 | 0.1612 |
| VASP | r2scan+rvv10 | 600 | Cs4Hg3Al12H48 | 12.561 | 1 | −502.82322 | −0.299 | 1.3633 |
| VASP | r2scan+rvv10 | 600 | Cs4Hg3Al12H48 | 12.561 | 1 | −502.87476 | −0.231 | 0.5756 |
